# Searches of neighbouring compositions: TbPrHf2F14

DFT here is VASP in r²SCAN+rVV10. “The potential” is a learned interatomic potential.

TbPrHf3F18, as DFT relaxed it:
P1; a 5.422, b 6.881, c 8.798, α 81.3, β 83.6, γ 76.1
Tb 0.531 0.015 0.961
Pr 0.500 0.635 0.371
Hf 0.085 0.585 0.009
Hf 0.937 0.091 0.309
Hf 0.984 0.366 0.695
F 0.245 0.126 0.780
F 0.841 0.057 0.100
F 0.155 0.878 0.458
F 0.861 0.425 0.922
F 0.719 0.200 0.771
F 0.378 0.339 0.010
F 0.341 0.761 0.942
F 0.593 0.294 0.317
F 0.876 0.817 0.868
F 0.299 0.003 0.193
F 0.218 0.450 0.514
F 0.699 0.583 0.608
F 0.932 0.230 0.504
F 0.197 0.536 0.772
F 0.707 0.901 0.382
F 0.172 0.661 0.210
F 0.718 0.701 0.125
F 0.006 0.362 0.202
Tb has 8 F at 2.19–2.47 Å; Pr has 7 F at 2.33–2.39 Å; Hf has 7 or 8 F at 2.00–2.19 Å.

The relaxation of TbPrHf3F18 on the coarser k-mesh, printed by the script:
step   energy/eV  volume/Å³  force/(eV/Å)  pressure/GPa  cycles
   1  -701.14351    639.134        0.2706        -0.153       8
   2  -701.17783    626.426        0.2804         0.848      12
   3  -701.22141    626.528        0.1037        -0.119      12
   4  -701.22466    628.007        0.0284        -0.099      14

VASP's OSZICAR for TbPrHf3F18, on the final 5×4×2 k-mesh:
       N       E                     dE             d eps       ncg     rms          rms(c)
DAV:   1    -0.701750751644E+03   -0.70175E+03   -0.14878E+01 13640   0.141E+01    0.972E+01
DAV:   2    -0.701249922167E+03    0.50083E+00   -0.18407E+00 15312   0.732E+00    0.631E+01
DAV:   3    -0.701257153503E+03   -0.72313E-02   -0.55029E-01 15688   0.265E+00    0.471E+00
DAV:   4    -0.701226533104E+03    0.30620E-01   -0.15884E-01 15528   0.217E+00    0.113E+00
DAV:   5    -0.701226022728E+03    0.51038E-03   -0.12300E-02 15608   0.499E-01    0.146E+00
DAV:   6    -0.701226048208E+03   -0.25480E-04   -0.58562E-04 16456   0.143E-01    0.302E-01
DAV:   7    -0.701226028818E+03    0.19390E-04   -0.52054E-05 10984   0.495E-02    0.443E-02
DAV:   8    -0.701226029288E+03   -0.47050E-06   -0.21346E-05  7920   0.287E-02
   1 F= -.70122603E+03 E0= -.70122603E+03  d E =-.830979E-13

HfF4, as DFT relaxed it:
P21/c; a 5.517, b 5.539, c 7.885, α 90.0, β 106.6, γ 90.0
Hf 4e 0.788 0.330 0.329
F 4e 0.142 0.341 0.524
F 4e 0.001 0.537 0.206
F 4e 0.476 0.536 0.231
F 4e 0.681 0.247 0.548
Hf has 8 F at 2.02–2.17 Å.

The relaxation of HfF4 on the coarser k-mesh, printed by the script:
step   energy/eV  volume/Å³  force/(eV/Å)  pressure/GPa  cycles
   1  -317.74361      236.2        0.0603        -2.578      10
   2  -317.78347    231.142        0.0231         0.034      10
   3  -317.78389     230.84        0.0048        -0.025      11

VASP's OSZICAR for HfF4, on the final 5×4×3 k-mesh:
       N       E                     dE             d eps       ncg     rms          rms(c)
DAV:   1    -0.317996164697E+03   -0.31800E+03   -0.67435E+00  6606   0.145E+01    0.751E+01
DAV:   2    -0.317800518839E+03    0.19565E+00   -0.50854E-01  7560   0.598E+00    0.497E+01
DAV:   3    -0.317795173390E+03    0.53454E-02   -0.18081E-01  7320   0.185E+00    0.603E+00
DAV:   4    -0.317784487412E+03    0.10686E-01   -0.35817E-02  7424   0.144E+00    0.435E-01
DAV:   5    -0.317784286945E+03    0.20047E-03   -0.33362E-03  7584   0.383E-01    0.748E-01
DAV:   6    -0.317784247588E+03    0.39358E-04   -0.15994E-04  7728   0.102E-01    0.256E-01
DAV:   7    -0.317784224195E+03    0.23393E-04   -0.40169E-06  4080   0.203E-02    0.194E-01
DAV:   8    -0.317784230242E+03   -0.60471E-05   -0.17881E-06  3256   0.141E-02    0.997E-02
DAV:   9    -0.317784226335E+03    0.39069E-05   -0.57309E-07  3208   0.756E-03
   1 F= -.31778423E+03 E0= -.31778423E+03  d E =-.902128E-38

The lowest states of the two searches for Tb2Pr2Hf3F24, in the potential:
group  atoms  Å³/atom  meV/atom
P1        62    12.90       0.0
P1        62    12.85       0.1
P1        62    12.98       1.0
P21       62    13.59       1.1
P1        62    13.06       1.2
P1        62    13.00       1.7
P1        62    13.19       2.0
P1        62    13.05       2.3
P1        62    13.09       2.5
P1        62    12.89       2.7
P1        62    12.90       3.3
P1        62    13.05       3.4

The lowest of them:
P1; a 7.739, b 8.304, c 13.072, α 76.5, β 79.0, γ 83.3
Tb 0.598 0.128 0.987
Tb 0.276 0.848 0.993
Tb 0.166 0.036 0.440
Tb 0.659 0.177 0.476
Pr 0.342 0.280 0.743
Pr 0.884 0.013 0.721
Pr 0.394 0.776 0.688
Pr 0.851 0.516 0.765
Hf 0.783 0.696 0.044
Hf 0.093 0.268 0.021
Hf 0.475 0.602 0.413
Hf 0.988 0.453 0.456
Hf 0.879 0.887 0.249
Hf 0.384 0.413 0.208
F 0.831 0.288 0.574
F 0.987 0.746 0.781
F 0.455 0.037 0.876
F 0.535 0.824 0.053
F 0.087 0.414 0.871
F 0.721 0.601 0.929
F 0.836 0.260 0.980
F 0.027 0.759 0.982
F 0.778 0.921 0.914
F 0.365 0.716 0.866
F 0.114 0.090 0.933
F 0.359 0.317 0.932
F 0.337 0.183 0.305
F 0.396 0.634 0.267
F 0.148 0.459 0.307
F 0.512 0.372 0.349
F 0.725 0.050 0.334
F 0.947 0.696 0.370
F 0.641 0.777 0.318
F 0.054 0.971 0.317
F 0.761 0.938 0.109
F 0.107 0.834 0.156
F 0.950 0.124 0.150
F 0.859 0.665 0.189
F 0.197 0.324 0.141
F 0.626 0.516 0.142
F 0.533 0.254 0.124
F 0.322 0.587 0.084
F 0.301 0.072 0.068
F 0.946 0.474 0.056
F 0.909 0.570 0.578
F 0.538 0.684 0.532
F 0.733 0.483 0.416
F 0.871 0.993 0.535
F 0.466 0.379 0.543
F 0.158 0.258 0.511
F 0.217 0.551 0.466
F 0.436 0.020 0.515
F 0.693 0.789 0.714
F 0.554 0.499 0.737
F 0.143 0.895 0.606
F 0.240 0.549 0.682
F 0.240 0.016 0.743
F 0.039 0.281 0.719
F 0.585 0.106 0.662
F 0.717 0.228 0.814
F 0.943 0.250 0.391
F 0.331 0.821 0.404
Tb has 8 or 9 F at 2.16–2.58 Å; Pr has 8 or 9 F at 2.24–2.66 Å; Hf has 8 F at 1.99–2.34 Å.

The lowest states of the two searches for TbPrHf3F18, in the potential:
group  atoms  Å³/atom  meV/atom
P1        46    13.89       0.0
P-3       46    13.32       0.6
P3        23    13.31       0.6
P-1       46    13.32       1.4
P-1       46    13.32       1.4
P-1       46    13.32       2.7
P1        23    13.54       7.3
P1        46    13.57      10.3
P1        46    13.56      10.7
P1        46    13.57      10.9
P1        46    13.58      10.9
P1        46    13.59      11.6

The lowest of them:
P1; a 5.452, b 6.921, c 17.666, α 80.9, β 83.6, γ 76.9
Tb 0.530 0.017 0.481
Tb 0.530 0.017 0.981
Pr 0.491 0.641 0.185
Pr 0.491 0.642 0.685
Hf 0.084 0.583 0.004
Hf 0.934 0.093 0.156
Hf 0.987 0.366 0.347
Hf 0.084 0.583 0.504
Hf 0.934 0.093 0.656
Hf 0.987 0.366 0.847
F 0.244 0.133 0.391
F 0.830 0.061 0.053
F 0.147 0.871 0.227
F 0.860 0.425 0.459
F 0.723 0.199 0.385
F 0.375 0.341 0.503
F 0.339 0.762 0.472
F 0.603 0.301 0.164
F 0.875 0.818 0.437
F 0.290 0.002 0.096
F 0.222 0.455 0.258
F 0.706 0.572 0.299
F 0.958 0.218 0.253
F 0.190 0.543 0.385
F 0.697 0.906 0.191
F 0.178 0.654 0.104
F 0.722 0.697 0.064
F 0.010 0.357 0.099
F 0.244 0.133 0.891
F 0.829 0.061 0.553
F 0.146 0.871 0.727
F 0.860 0.426 0.959
F 0.723 0.199 0.884
F 0.375 0.341 0.003
F 0.340 0.762 0.971
F 0.603 0.301 0.664
F 0.876 0.818 0.937
F 0.289 0.002 0.596
F 0.222 0.455 0.758
F 0.706 0.572 0.798
F 0.959 0.218 0.753
F 0.190 0.543 0.885
F 0.696 0.907 0.691
F 0.178 0.653 0.604
F 0.721 0.697 0.564
F 0.010 0.356 0.599
Tb has 8 F at 2.21–2.54 Å; Pr has 7 F at 2.30–2.38 Å; Hf has 7 or 8 F at 2.00–2.18 Å.

The lowest states of the two searches for TbPr2Hf3F21, in the potential:
group  atoms  Å³/atom  meV/atom
P1        54    16.07       0.0
P1        54    16.07       0.0
P1        54    16.10       0.2
P1        54    16.10       0.2
P1        54    16.09       0.2
P1        54    16.08       0.2
P1        54    16.06       0.2
P1        54    16.06       0.3
P-1       54    14.15       4.8
P-1       54    14.13       5.5
P-1       54    14.13       5.5
P-1       54    14.14       5.6

The lowest of them:
P1; a 8.444, b 10.123, c 10.894, α 103.1, β 93.8, γ 105.1
Tb 0.642 0.828 0.014
Tb 0.395 0.138 0.953
Pr 0.055 0.475 0.285
Pr 0.978 0.491 0.681
Pr 0.722 0.803 0.618
Pr 0.309 0.165 0.348
Hf 0.132 0.786 0.057
Hf 0.560 0.525 0.242
Hf 0.467 0.448 0.731
Hf 0.898 0.187 0.916
Hf 0.794 0.112 0.387
Hf 0.230 0.861 0.586
F 0.402 0.130 0.152
F 0.175 0.293 0.260
F 0.977 0.346 0.072
F 0.556 0.107 0.382
F 0.791 0.509 0.244
F 0.726 0.965 0.220
F 0.136 0.711 0.424
F 0.369 0.784 0.069
F 0.084 0.638 0.153
F 0.615 0.670 0.142
F 0.185 0.935 0.961
F 0.511 0.383 0.345
F 0.340 0.560 0.261
F 0.171 0.933 0.221
F 0.729 0.795 0.825
F 0.513 0.962 0.940
F 0.321 0.012 0.747
F 0.895 0.788 0.049
F 0.132 0.174 0.921
F 0.063 0.635 0.893
F 0.472 0.371 0.082
F 0.705 0.453 0.746
F 0.423 0.297 0.825
F 0.947 0.328 0.813
F 0.510 0.594 0.632
F 0.844 0.041 0.014
F 0.674 0.218 0.935
F 0.506 0.602 0.892
F 0.078 0.456 0.489
F 0.844 0.622 0.593
F 0.643 0.677 0.403
F 0.230 0.444 0.725
F 0.460 0.842 0.580
F 0.404 0.302 0.564
F 0.808 0.040 0.753
F 0.032 0.117 0.402
F 0.755 0.964 0.483
F 0.277 0.004 0.485
F 0.841 0.264 0.294
F 0.181 0.712 0.682
F 0.010 0.895 0.611
F 0.830 0.262 0.550
Tb has 8 F at 2.19–2.37 Å; Pr has 8 F at 2.26–2.44 Å; Hf has 6 F at 1.99–2.02 Å.

The lowest states of the two searches for Tb2PrHf3F21, in the potential:
group  atoms  Å³/atom  meV/atom
P1        54    15.74       0.0
P1        54    15.74       0.0
P1        54    15.71       0.2
P1        54    15.72       0.2
P1        54    15.75       0.2
P1        54    15.75       0.2
P1        54    15.76       0.3
P1        54    15.75       0.3
P-1       54    13.88       4.9
P-1       54    13.88       5.0
P-1       54    13.88       5.0
P-1       54    13.88       5.5

The lowest of them:
P1; a 8.387, b 10.059, c 10.808, α 103.0, β 94.1, γ 105.1
Tb 0.358 0.669 0.987
Tb 0.273 0.698 0.381
Tb 0.606 0.359 0.048
Tb 0.025 0.009 0.319
Pr 0.690 0.339 0.652
Pr 0.946 0.027 0.715
Hf 0.103 0.312 0.089
Hf 0.533 0.049 0.271
Hf 0.439 0.972 0.754
Hf 0.871 0.718 0.948
Hf 0.767 0.643 0.412
Hf 0.204 0.389 0.607
F 0.488 0.537 0.064
F 0.273 0.702 0.179
F 0.110 0.716 0.954
F 0.683 0.485 0.254
F 0.272 0.534 0.777
F 0.532 0.658 0.410
F 0.632 0.718 0.935
F 0.190 0.464 0.252
F 0.387 0.826 0.854
F 0.244 0.540 0.512
F 0.156 0.457 0.987
F 0.483 0.901 0.371
F 0.492 0.897 0.108
F 0.328 0.280 0.072
F 0.824 0.209 0.741
F 0.592 0.372 0.848
F 0.443 0.395 0.611
F 0.026 0.155 0.930
F 0.602 0.198 0.437
F 0.867 0.324 0.081
F 0.964 0.383 0.592
F 0.529 0.126 0.915
F 0.722 0.501 0.516
F 0.581 0.199 0.176
F 0.486 0.118 0.653
F 0.818 0.565 0.042
F 0.833 0.570 0.782
F 0.659 0.936 0.732
F 0.154 0.874 0.396
F 0.933 0.041 0.508
F 0.772 0.047 0.279
F 0.350 0.822 0.589
F 0.946 0.869 0.113
F 0.207 0.989 0.756
F 0.294 0.050 0.259
F 0.859 0.790 0.577
F 0.051 0.168 0.192
F 0.916 0.866 0.851
F 0.821 0.794 0.317
F 0.161 0.239 0.704
F 0.166 0.235 0.445
F 0.992 0.613 0.391
Tb has 8 F at 2.19–2.38 Å; Pr has 8 F at 2.26–2.44 Å; Hf has 6 F at 1.98–2.01 Å.

The lowest states of the two searches for TbPr2Hf4F25, in the potential:
group  atoms  Å³/atom  meV/atom
P1        64    14.30       0.0
P1        64    13.36       2.3
P1        64    13.40       2.4
P1        64    13.58       3.0
P1        64    13.63       3.0
P1        64    13.95       3.3
P1        64    13.28      12.5
P1        64    13.46      12.9
P1        64    13.27      13.0
P1        64    13.25      13.4
P1        64    13.54      13.9
P1        64    13.47      14.0

The lowest of them:
P1; a 7.841, b 7.882, c 15.083, α 89.8, β 89.1, γ 79.1
Tb 0.607 0.941 0.035
Tb 0.487 0.509 0.775
Pr 0.104 0.361 0.040
Pr 0.900 0.624 0.544
Pr 0.352 0.148 0.540
Pr 0.516 0.498 0.324
Hf 0.140 0.865 0.164
Hf 0.856 0.125 0.657
Hf 0.712 0.961 0.320
Hf 0.276 0.047 0.815
Hf 0.049 0.291 0.317
Hf 0.944 0.712 0.827
Hf 0.576 0.411 0.043
Hf 0.392 0.604 0.544
F 0.296 0.696 0.236
F 0.710 0.287 0.748
F 0.321 0.526 0.025
F 0.484 0.371 0.471
F 0.811 0.851 0.932
F 0.249 0.410 0.330
F 0.185 0.446 0.523
F 0.515 0.436 0.170
F 0.418 0.215 0.054
F 0.369 0.429 0.648
F 0.603 0.759 0.293
F 0.384 0.260 0.820
F 0.836 0.906 0.591
F 0.316 0.675 0.420
F 0.160 0.729 0.589
F 0.820 0.420 0.083
F 0.723 0.175 0.012
F 0.419 0.854 0.553
F 0.628 0.610 0.470
F 0.575 0.429 0.911
F 0.444 0.967 0.915
F 0.555 0.011 0.426
F 0.839 0.940 0.757
F 0.107 0.363 0.191
F 0.673 0.977 0.178
F 0.359 0.078 0.691
F 0.939 0.438 0.418
F 0.709 0.643 0.816
F 0.103 0.888 0.857
F 0.167 0.058 0.252
F 0.867 0.356 0.600
F 0.038 0.705 0.092
F 0.355 0.896 0.099
F 0.625 0.171 0.598
F 0.944 0.847 0.251
F 0.049 0.156 0.751
F 0.969 0.532 0.925
F 0.184 0.147 0.414
F 0.143 0.180 0.920
F 0.854 0.808 0.412
F 0.813 0.410 0.272
F 0.948 0.621 0.702
F 0.586 0.605 0.639
F 0.600 0.663 0.034
F 0.194 0.578 0.812
F 0.883 0.120 0.350
F 0.388 0.804 0.775
F 0.569 0.197 0.297
F 0.038 0.076 0.094
F 0.080 0.082 0.587
Tb has 7 or 8 F at 2.20–2.39 Å; Pr has 7 to 9 F at 2.27–2.61 Å; Hf has 6 to 8 F at 1.96–2.25 Å.

The lowest states of the two searches for Tb2PrHf4F25, in the potential:
group  atoms  Å³/atom  meV/atom
P1        32    13.76       0.0
P1        64    13.72       0.1
P1        64    13.80       0.1
P1        64    13.80       0.2
P1        64    13.84       0.2
P1        64    13.80       0.3
P1        64    14.22       5.2
P1        64    14.29       5.5
P1        64    14.27       6.0
P1        64    14.29       6.1
P1        64    14.31       6.3
P1        64    14.29       6.3

The lowest of them:
P1; a 7.873, b 8.242, c 8.617, α 93.2, β 116.8, γ 113.1
Tb 0.651 0.305 0.336
Tb 0.829 0.826 0.217
Pr 0.428 0.175 0.675
Hf 0.323 0.650 0.651
Hf 0.856 0.987 0.688
Hf 0.251 0.836 0.067
Hf 0.042 0.325 0.132
F 0.577 0.720 0.908
F 0.583 0.735 0.609
F 0.332 0.331 0.238
F 0.421 0.091 0.051
F 0.021 0.744 0.135
F 0.639 0.024 0.738
F 0.121 0.082 0.405
F 0.160 0.100 0.739
F 0.547 0.855 0.188
F 0.006 0.495 0.551
F 0.919 0.047 0.073
F 0.630 0.359 0.577
F 0.776 0.342 0.953
F 0.240 0.838 0.543
F 0.335 0.414 0.664
F 0.029 0.235 0.892
F 0.387 0.017 0.309
F 0.993 0.856 0.866
F 0.854 0.245 0.243
F 0.830 0.827 0.484
F 0.185 0.568 0.065
F 0.201 0.532 0.370
F 0.257 0.758 0.836
F 0.793 0.132 0.515
F 0.707 0.535 0.216
Tb has 7 or 8 F at 2.19–2.38 Å; Pr has 7 F at 2.24–2.47 Å; Hf has 7 F at 1.97–2.16 Å.
